# Thermodynamic integration for Hf9GaMo4: Hf8GaMo4

Its self-consistent runs, the preliminary ones and those for corrections included. Energies and band edges depend on the cutoff and k-points, and different programs and functionals share no zero
| Program | Functional | Cutoff (eV) | Cell | Å³/atom | k-points | Energy (eV) | Pressure (GPa) | Largest force (eV/Å) |
| --- | --- | --- | --- | --- | --- | --- | --- | --- |
| VASP | r2scan+rvv10 | 600 | Hf18Mo8Ga2 | 19.847 | 15 | −1095.17665 | 0.041 | 0.0252 |
| VASP | r2scan+rvv10 | 600 | Hf18Mo8Ga2 | 20.513 | 36 | −1078.47232 | −0.233 | 4.2160 |
| VASP | r2scan+rvv10 | 600 | Hf36Mo16Ga4 | 20.865 | 13 | −2168.54220 | −2.189 | 5.4684 |
| VASP | r2scan+rvv10 | 600 | Hf36Mo16Ga4 | 21.836 | 10 | −2139.67098 | −0.342 | 4.6896 |
| VASP | r2scan+rvv10 | 600 | Hf18Mo8Ga2 | 19.859 | 36 | −1092.89626 | 1.372 | 2.2681 |
| VASP | r2scan+rvv10 | 600 | Hf36Mo16Ga4 | 22.602 | 13 | −2134.35401 | −2.668 | 4.9653 |
| VASP | r2scan+rvv10 | 600 | Hf36Mo16Ga4 | 21.578 | 10 | −2142.54319 | −0.488 | 4.5496 |
| VASP | r2scan+rvv10 | 600 | Hf18Mo8Ga2 | 21.219 | 36 | −1082.53545 | −2.793 | 5.0713 |
| VASP | r2scan+rvv10 | 600 | Hf36Mo16Ga4 | 20.630 | 13 | −2176.90775 | −2.518 | 3.4249 |
| VASP | r2scan+rvv10 | 600 | Hf36Mo16Ga4 | 23.575 | 10 | −2134.24982 | −6.835 | 4.8563 |
| VASP | r2scan+rvv10 | 600 | Hf18Mo8Ga2 | 20.831 | 36 | −1089.35911 | −3.077 | 3.8055 |
| VASP | r2scan+rvv10 | 600 | Hf36Mo16Ga4 | 20.320 | 13 | −2183.89462 | −2.109 | 2.6893 |
| VASP | r2scan+rvv10 | 600 | Hf36Mo16Ga4 | 20.088 | 10 | −2181.45268 | 1.052 | 3.0064 |
| VASP | r2scan+rvv10 | 600 | Hf18Mo8Ga2 | 23.563 | 36 | −1064.68722 | −5.398 | 8.0393 |
